# Inelastic neutron scattering: LaYb2Ge3F19, polymorph S16

The nominal charges in LaYb2Ge3F19 are La +3, Yb +2, Ge +4 and F -1.

Inelastic neutron scattering of polymorph S16: peaks of a powder's coherent one-phonon spectrum at 20 K, from the learned potential's phonons, averaged over Q from 2 to 10 1/Å
A peak is a bin, 1.11 meV wide, that stands over three combined standard errors above the dip between it and any higher one. The search starts after the first bin that lies wholly above 0.1 THz, and at most the ten highest are listed.
| Energy (meV) | THz | S (fm² per meV and atom) | Standard error of S over ten batches of directions |
| --- | --- | --- | --- |
| 6.1 | 1.48 | 0.1844 | ±0.0024 |
| 9.5 | 2.29 | 0.1883 | ±0.0024 |
| 12.8 | 3.09 | 0.1817 | ±0.0020 |
| 19.5 | 4.71 | 0.1053 | ±0.0017 |
| 25.0 | 6.05 | 0.0822 | ±0.0015 |
| 27.3 | 6.59 | 0.0768 | ±0.0006 |
| 29.5 | 7.13 | 0.0799 | ±0.0009 |
| 39.5 | 9.55 | 0.0431 | ±0.0007 |
| 42.8 | 10.36 | 0.0595 | ±0.0011 |
| 54.0 | 13.05 | 0.0351 | ±0.0005 |

Limits and warnings
The bars cover the sampling alone. Incoherent scattering, absorption, scattering by several phonons and the modes' widths are left out, as is which Q and E an instrument can reach.
In S16 52% of the rms force at 600 K isn't harmonic, so its values at that temperature and above are rough.
For La in S16 43% of the rms force isn't harmonic at 300 K, so that element's motion is rough from there.
No separate long-range electric term is added to the phonons, so the splitting of longitudinal from transverse optical modes is missing at Γ and rough near it.
The potential has no spins, and magnetic scattering is left out.

Wall time and hardware
The phonons, the pair distributions and the neutron spectra together, in the learned potential, for S16 (50 atoms in the cell): 104 s on one H100 and 20 CPU cores, both shared with up to five other calculations.
